# A search for hops corrected by DFT for F1-1: Ca5Mg4H14S2

Its self-consistent runs
| Program | Functional | Cutoff (eV) | Cell | Å³/atom | k-points | Energy (eV) | Pressure (GPa) | Largest force (eV/Å) |
| --- | --- | --- | --- | --- | --- | --- | --- | --- |
